# The melt: density, structure, diffusion and viscosity: VBSO3, polymorph S14

The nominal charges in VBSO3 are V +5, B +3, S -2 and O -2.

Molten VBSO3 at zero pressure in the learned potential (384 atoms, classical nuclei, 20 ps for the density and 50 ps for the rest); ± is from blocks of the runs, and the density's is doubled for their correlation
T (K)  density (g/cm³)  viscosity (mPa s)
1730   1.988 ± 0.031    over 4.60 ± 1.09
1980   2.028 ± 0.029    2.43 ± 0.30

Each run's volume; one that boiled, drifted steadily by over 6%, or is hotter than one that swelled is left out of the other blocks
T (K)  over the crystal's at rest  drift in the run (%)  kept
1730   1.45 ± 0.02                 1.8                   yes
1980   1.42 ± 0.02                 -0.5                  yes
2230   1.45 ± 0.05                 10.0                  no

Straight lines from 1730 to 1980 K, against the temperatures found
volume expansion (10⁻⁶/K)  -87 ± 93
heat capacity (k/atom)     3.80 ± 0.57

Diffusion in the melt (10⁻⁵ cm²/s), not corrected for the small box, which lowers it; ± is from resampling the atoms
element  1730 K       1980 K
B        0.87 ± 0.09  1.61 ± 0.15
O        1.54 ± 0.10  2.41 ± 0.14
S        3.92 ± 0.40  6.91 ± 0.57
V        1.78 ± 0.16  3.21 ± 0.28

First neighbours in the melt at 1730 K, to the nearest bin of 0.05 Å, for pairs with a first shell or a smoothed g(r) of 1.5 or more; a shell is doubtful if g(r) has an earlier minimum, if it ends within 0.3 Å of the range gathered, or if a hotter run lacks it or has its peak over 0.2 Å away
pair  peak (Å)  its g  counted to (Å)  second round the first  first round the second  shell
B–B   2.48      6.5    3.05            1.80                    1.80                    clear
B–O   1.38      25.1   2.05            2.96                    0.99                    clear
B–V   3.03      2.9    3.60            1.62                    1.62                    clear
O–O   2.38      4.0    3.75            6.34                    6.34                    clear
O–S   3.12      1.4    4.20            1.96                    5.89                    doubtful
O–V   1.78      6.7    2.70            1.10                    3.30                    clear
S–S   1.98      5.4    2.60            0.80                    0.80                    clear
S–V   2.27      4.3    3.10            1.35                    1.35                    clear
V–V   3.48      2.5    4.20            2.77                    2.77                    clear

Bonds between elements that were given negative nominal charges; the crystal has some too, so those needn't be its real valences; all runs began from one melt made at 2240 K, where any beyond the crystal's may have formed
T (K)            pair  within (Å)  in the box
crystal at rest  O–S   1.95        0.0
crystal at rest  S–S   2.40        40.0
1730             O–S   1.95        2.2
1730             S–S   2.40        24.5
1980             O–S   1.95        0.7
1980             S–S   2.40        25.0

Configurations for which the potential warned that its answers are less reliable, which the errors here leave out
in                    share (%)
the runs of the melt  1

Wall time and hardware
Molecular dynamics of the melt at three temperatures in the learned potential, 384 atoms, 133027 configurations: 282 s on one NVIDIA H100 shared with up to 1 other run
